# Carrier masses: CaCu5P4O16, polymorph S29

The nominal charges in CaCu5P4O16 are Ca +2, Cu +2, P +5 and O -2.

Band edges (VASP, r²SCAN+U without spin–orbit coupling; interpolated by BoltzTraP2)
| State | Share that it stands for at 300 K | k-points | Valence top (eV) | Conduction bottom (eV) | Gap (eV) | Fit's miss at held-out points (meV) |
| --- | --- | --- | --- | --- | --- | --- |
| S29 | 1.00 | 100 | 3.668 | 6.216 | 2.548 | 1.6 |

Spins
U − J is 3.3 eV on Cu d, as fixed by matching HSE06's moment in this compound. The moments were started opposed, as in the lowest of the calculated orders that fit this cell, and the cell ended with 2.0 μB. That state is kept at every temperature. That parts the two spins' edges by 195 meV for holes and 151 meV for electrons. Once heat disorders the moments both spins would count alike, which can double a band's effective density of states and add up to (k/e) ln 2 to the size of its Seebeck coefficient.

Effective masses at 300 K and a net doping of 10¹⁷ per cm³, in mₑ (BoltzTraP2; the conductivity mass is the harmonic mean of three perpendicular axes; k and [u v w], a lattice direction within 8°, refer to the cell that was run, which may be oblique and unlike the conventional one, and directions in round brackets are Cartesian in its frame; ± is the largest change with a tenth of the k-points left out)
| State | Carriers | Edge at k | Valleys there, with spin | Band's width (eV) | Conductivity mass | Lightest | Heaviest | Density-of-states mass |
| --- | --- | --- | --- | --- | --- | --- | --- | --- |
| S29 | holes | (0.097, −0.367, 0.208) | 2 | 0.22 | 5.53 ± 0.07 | 2.8 along [2 −1 0] | over 30 along [0 1 2] | 3.7 |
| S29 | electrons | (0.5, 0.5, 0) | 1 | 0.09 | 18.4 ± 0.3 | 6.9 along [1 0 0] | over 30 along [0 2 −1] | 9.0 |

The undoped crystal, with the gap for atoms at rest as these bands have it
| State | T (K) | Gap (eV) | N_c (per cm³) | N_v (per cm³) | Carriers of each kind (per cm³) |
| --- | --- | --- | --- | --- | --- |
| S29 | 300 | 2.55 | 6.8×10²⁰ | 1.8×10²⁰ | 0.14 |
| S29 | 600 | 2.55 | 1.5×10²¹ | 5.0×10²⁰ | 1.7×10¹⁰ |
| S29 | 900 | 2.55 | 2.4×10²¹ | 1.0×10²¹ | 1.1×10¹⁴ |

No mobility from the Boltzmann equation
For holes and electrons: Moments that heat has disordered would scatter the carriers and change their bands, which this calculation leaves out.

Wall time and hardware
VASP, r²SCAN+U, the density and the bands at 100 k-points, with their fit; 52 atoms; 6835 s on 60 CPUs (AMD EPYC)
BoltzTraP2, four fits of the bands with their transport sums; 52 atoms; 20 s on 4 CPUs (AMD EPYC)
BoltzTraP2, one fit with the sums for the Hall factor; 52 atoms; 57 s on 16 CPUs (AMD EPYC)
